# Powder patterns and thermal motion: Au5I4Cl, polymorph S531

DFT here is VASP in r²SCAN+rVV10.

The nominal charges in Au5I4Cl are Au +1, I -1 and Cl -1.

Conventional cell of polymorph S531 at 300 K, from DFT's static cell and the learned potential's expansion by zero-point and thermal motion together
| Space group | a (Å) | b | c | α (°) | β | γ |
| --- | --- | --- | --- | --- | --- | --- |
| Cmm2 | 6.109 | 6.209 | 33.770 | 90.0 | 90.0 | 90.0 |

Its highest X-ray peaks from 2θ = 3.1° to 70°, simulated for a wavelength of 1.5406 Å and lines 0.12° wide, each given by the reflection that adds the most at its top, and how far the learned potential's own cell would shift that
| h k l | d (Å) | 2θ (°) | Peak's height (highest = 100) | Shift in 2θ (°) |
| --- | --- | --- | --- | --- |
| 0 0 5 | 6.754 | 13.10 | 100 | 0.35 |
| 1 1 5 | 3.660 | 24.30 | 39 | 0.17 |
| 0 2 0 | 3.105 | 28.73 | 34 | 0.02 |
| 2 0 5 | 2.783 | 32.14 | 23 | 0.06 |
| 2 2 5 | 2.072 | 43.64 | 40 | 0.06 |
| 2 2 10 | 1.830 | 49.79 | 30 | 0.36 |

Mean square displacements in S531 at 300 K, in the learned potential (Å²)
| Cl | I | Au |
| --- | --- | --- |
| 0.0336 | 0.0291 | 0.0282 |

Limits and warnings
Texture, absorption, anomalous scattering and diffuse scattering are left out.
In S531 41% of the rms force at 300 K isn't harmonic, so its values at that temperature and above are rough.
No separate long-range electric term is added to the phonons, so the splitting of longitudinal from transverse optical modes is missing at Γ and rough near it.
